# Phonons of WI3 in DFT: Bi3SbW3I32

Calculated with VASP (r²SCAN+rVV10) and phonopy.

## The displacements

| Run | Atom | Displacement (Å) | Energy above the undisplaced cell (meV) | Restoring force over displacement (eV/Å²) | Electronic steps |
| --- | --- | --- | --- | --- | --- |
| 1 | I 1 | 0.0200 0.0000 −0.0001 | 1.36 | 7.379 | 10 |
| 2 | I 1 | −0.0053 0.0193 0.0001 | 0.92 | 4.537 | 10 |
| 3 | I 1 | −0.0096 −0.0067 0.0162 | 0.84 | 4.288 | 10 |
| 4 | I 2 | 0.0200 0.0000 −0.0001 | 0.55 | 2.196 | 10 |
| 5 | I 2 | −0.0053 0.0193 0.0001 | 0.96 | 4.936 | 10 |
| 6 | I 2 | −0.0096 −0.0067 0.0162 | 0.55 | 2.914 | 10 |
| 7 | I 3 | 0.0200 0.0000 −0.0001 | 0.27 | 1.452 | 10 |
| 8 | I 3 | −0.0053 0.0193 0.0001 | 0.76 | 4.084 | 10 |
| 9 | I 3 | −0.0096 −0.0067 0.0162 | 0.78 | 3.868 | 10 |
| 10 | I 4 | 0.0200 0.0000 −0.0001 | 0.94 | 4.607 | 10 |
| 11 | I 4 | −0.0053 0.0193 0.0001 | 1.99 | 10.479 | 10 |
| 12 | I 4 | −0.0096 −0.0067 0.0162 | 1.02 | 4.678 | 10 |
| 13 | I 8 | 0.0200 0.0000 −0.0001 | 0.99 | 5.069 | 10 |
| 14 | I 8 | −0.0053 0.0193 0.0001 | 1.12 | 5.256 | 10 |
| 15 | I 8 | −0.0096 −0.0067 0.0162 | 1.53 | 7.225 | 10 |
| 16 | I 9 | 0.0200 0.0000 −0.0001 | 1.69 | 8.748 | 10 |
| 17 | I 9 | −0.0053 0.0193 0.0001 | 0.88 | 4.641 | 10 |
| 18 | I 9 | −0.0096 −0.0067 0.0162 | 1.75 | 8.087 | 10 |
| 19 | I 10 | 0.0200 0.0000 −0.0001 | 0.31 | 1.593 | 10 |
| 20 | I 10 | −0.0053 0.0193 0.0001 | 0.65 | 2.830 | 10 |
| 21 | I 10 | −0.0096 −0.0067 0.0162 | 1.07 | 5.650 | 10 |
| 22 | I 12 | 0.0200 0.0000 −0.0001 | 1.05 | 4.882 | 10 |
| 23 | I 12 | −0.0053 0.0193 0.0001 | 1.00 | 5.021 | 10 |
| 24 | I 12 | −0.0096 −0.0067 0.0162 | 0.99 | 5.081 | 10 |
| 25 | I 14 | 0.0200 0.0000 −0.0001 | 0.47 | 2.297 | 10 |
| 26 | I 14 | −0.0053 0.0193 0.0001 | 0.91 | 4.364 | 10 |
| 27 | I 14 | −0.0096 −0.0067 0.0162 | 0.66 | 3.089 | 10 |
| 28 | W 19 | 0.0200 0.0000 −0.0001 | 4.79 | 23.100 | 10 |
| 29 | W 19 | −0.0053 0.0193 0.0001 | 4.63 | 23.705 | 10 |
| 30 | W 19 | −0.0096 −0.0067 0.0162 | 4.58 | 23.333 | 10 |
| 31 | W 20 | 0.0200 0.0000 −0.0001 | 4.59 | 22.664 | 10 |
| 32 | W 20 | −0.0053 0.0193 0.0001 | 4.53 | 22.437 | 10 |
| 33 | W 20 | −0.0096 −0.0067 0.0162 | 4.63 | 24.150 | 10 |
| 34 | W 21 | 0.0200 0.0000 −0.0001 | 4.61 | 23.029 | 10 |
| 35 | W 21 | −0.0053 0.0193 0.0001 | 4.67 | 23.874 | 10 |
| 36 | W 21 | −0.0096 −0.0067 0.0162 | 4.59 | 22.715 | 10 |
| 37 | I 1 | −0.0200 −0.0000 0.0001 | 1.50 | 6.978 | 10 |
| 38 | I 1 | 0.0053 −0.0193 −0.0001 | 0.94 | 4.753 | 10 |
| 39 | I 1 | 0.0096 0.0067 −0.0162 | 0.87 | 4.227 | 10 |
| 40 | I 2 | −0.0200 −0.0000 0.0001 | 0.33 | 2.214 | 10 |
| 41 | I 2 | 0.0053 −0.0193 −0.0001 | 0.99 | 4.841 | 10 |
| 42 | I 2 | 0.0096 0.0067 −0.0162 | 0.62 | 2.959 | 10 |
| 43 | I 3 | −0.0200 −0.0000 0.0001 | 0.31 | 1.448 | 10 |
| 44 | I 3 | 0.0053 −0.0193 −0.0001 | 0.92 | 4.311 | 10 |
| 45 | I 3 | 0.0096 0.0067 −0.0162 | 0.74 | 3.746 | 10 |
| 46 | I 4 | −0.0200 −0.0000 0.0001 | 0.92 | 4.662 | 10 |
| 47 | I 4 | 0.0053 −0.0193 −0.0001 | 2.08 | 9.896 | 10 |
| 48 | I 4 | 0.0096 0.0067 −0.0162 | 0.88 | 4.833 | 10 |
| 49 | I 8 | −0.0200 −0.0000 0.0001 | 1.02 | 4.972 | 10 |
| 50 | I 8 | 0.0053 −0.0193 −0.0001 | 1.05 | 5.567 | 10 |
| 51 | I 8 | 0.0096 0.0067 −0.0162 | 1.44 | 7.640 | 10 |
| 52 | I 9 | −0.0200 −0.0000 0.0001 | 1.72 | 8.277 | 10 |
| 53 | I 9 | 0.0053 −0.0193 −0.0001 | 0.94 | 4.415 | 10 |
| 54 | I 9 | 0.0096 0.0067 −0.0162 | 1.58 | 8.566 | 10 |
| 55 | I 10 | −0.0200 −0.0000 0.0001 | 0.33 | 1.595 | 10 |
| 56 | I 10 | 0.0053 −0.0193 −0.0001 | 0.48 | 2.829 | 10 |
| 57 | I 10 | 0.0096 0.0067 −0.0162 | 1.13 | 5.326 | 10 |
| 58 | I 12 | −0.0200 −0.0000 0.0001 | 0.96 | 5.154 | 10 |
| 59 | I 12 | 0.0053 −0.0193 −0.0001 | 1.02 | 5.091 | 10 |
| 60 | I 12 | 0.0096 0.0067 −0.0162 | 1.01 | 4.963 | 10 |
| 61 | I 14 | −0.0200 −0.0000 0.0001 | 0.45 | 2.276 | 10 |
| 62 | I 14 | 0.0053 −0.0193 −0.0001 | 0.83 | 4.346 | 10 |
| 63 | I 14 | 0.0096 0.0067 −0.0162 | 0.57 | 3.064 | 10 |
| 64 | W 19 | −0.0200 −0.0000 0.0001 | 4.55 | 23.573 | 10 |
| 65 | W 19 | 0.0053 −0.0193 −0.0001 | 4.74 | 23.174 | 10 |
| 66 | W 19 | 0.0096 0.0067 −0.0162 | 4.66 | 22.910 | 10 |
| 67 | W 20 | −0.0200 −0.0000 0.0001 | 4.49 | 22.727 | 10 |
| 68 | W 20 | 0.0053 −0.0193 −0.0001 | 4.56 | 22.968 | 10 |
| 69 | W 20 | 0.0096 0.0067 −0.0162 | 4.92 | 23.601 | 10 |
| 70 | W 21 | −0.0200 −0.0000 0.0001 | 4.51 | 22.548 | 10 |
| 71 | W 21 | 0.0053 −0.0193 −0.0001 | 4.76 | 23.316 | 10 |
| 72 | W 21 | 0.0096 0.0067 −0.0162 | 4.52 | 22.870 | 10 |

## The run that the report quotes

```
DAV:   4    -0.761206686827E+03   -0.73437E-04   -0.80347E-03  2424   0.274E-01    0.599E-01
DAV:   5    -0.761206527663E+03    0.15916E-03   -0.10192E-03  2368   0.125E-01    0.448E-01
DAV:   6    -0.761206535671E+03   -0.80078E-05   -0.75550E-04  2416   0.892E-02    0.220E-01
DAV:   7    -0.761206521704E+03    0.13967E-04   -0.13836E-04  2320   0.443E-02    0.629E-02
DAV:   8    -0.761206517423E+03    0.42805E-05   -0.29109E-05  2344   0.178E-02    0.322E-02
DAV:   9    -0.761206518397E+03   -0.97396E-06   -0.16335E-05  2240   0.100E-02    0.203E-02
DAV:  10    -0.761206518011E+03    0.38684E-06   -0.17902E-06  1664   0.428E-03
   1 F= -.76120652E+03 E0= -.76120652E+03  d E =-.257680E-23
```

```
  FREE ENERGIE OF THE ION-ELECTRON SYSTEM (eV)
  ---------------------------------------------------
  free  energy   TOTEN  =      -761.20651801 eV

  energy  without entropy=     -761.20651801  energy(sigma->0) =     -761.20651801
 POSITION                                       TOTAL-FORCE (eV/Angst)
 -----------------------------------------------------------------------------------
      2.40768      8.71554      2.12858         0.001749      0.002466      0.002955
     -0.29886      1.68653      6.67789        -0.002403     -0.002250      0.001144
     -6.23070      2.80348      8.46552         0.000226      0.003874      0.000229
     -4.65565      5.12042      4.89308        -0.020254     -0.033191      0.005969
      8.62505      3.82173      0.34865        -0.000463     -0.003224     -0.001584
      2.69321      4.93868      2.13629         0.004649     -0.003853     -0.001506
      7.05000      1.50478      3.92110         0.000839     -0.003202      0.004212
     -3.55523     -0.42771      7.37977         0.001537     -0.001081     -0.003779
      2.23805      6.75973      5.63488        -0.000657      0.003247     -0.003130
      8.06917      0.48186      0.24157         0.002492     -0.003256     -0.002508
      5.94958      7.05292      1.43440        -0.015418     -0.006468     -0.023483
     -1.14679      6.60750      3.58054        -0.054948      0.008112      0.014465
      0.15630     -0.13452      3.17929        -0.014989     -0.023725      0.009441
      3.13155      2.43389      3.62284        -0.000950     -0.002367     -0.004248
      3.54114      0.01771      5.23363         0.007382     -0.001251      0.000941
     -0.01333     -2.09033      6.68560        -0.015324     -0.005670     -0.014710
     -5.67482      6.14335      8.57260         0.001978      0.000723      0.001453
     -0.73720      4.19132      5.19133        -0.002046      0.011404     -0.004854
     -3.77717      7.66049      4.11773         0.465429     -0.004137     -0.012137
      7.91490     -0.89263      2.71517        -0.078112      0.053122     -0.032184
      4.12623      7.00427      3.56329        -0.153823     -0.024649     -0.023352
     -5.52055      7.51784      6.09901        -0.085817     -0.000819      0.062555
     -1.73189     -0.37907      5.25088        -0.030539      0.028590      0.020066
      6.15151     -1.03529      4.69651        -0.010537      0.007607      0.004045
 -----------------------------------------------------------------------------------
    total drift:                               -0.000555      0.000376      0.000133
```

## Frequencies at the wave vectors that the supercell holds, in THz

Further known sources of error: the phonons' missing dipole–dipole term; the cell's limited size.
